# A search under pressure: Cs2SrRhCl7

DFT here is VASP in r²SCAN+rVV10.

S4 at 2.5 GPa, as DFT relaxed it:
P-1; a 6.607, b 6.872, c 13.232, α 83.7, β 75.6, γ 89.9
Cs 2i 0.753 0.755 0.493
Cs 2i 0.063 0.173 0.878
Sr 2i 0.420 0.341 0.159
Rh 2i 0.849 0.294 0.300
Cl 2i 0.759 0.252 0.482
Cl 2i 0.598 0.534 0.303
Cl 2i 0.942 0.339 0.114
Cl 2i 0.402 0.943 0.704
Cl 2i 0.097 0.534 0.303
Cl 2i 0.895 0.943 0.705
Cl 2i 0.472 0.741 0.054
Cs has 9 or 12 Cl at 3.32–3.53 Å; Sr has 8 Cl at 2.84–3.36 Å; Rh has 6 Cl at 2.32–2.37 Å.

VASP's OSZICAR for S4 at 2.5 GPa, and the stress from its OUTCAR, to which the script adds a correction for the finite basis (the Pulay stress):
       N       E                     dE             d eps       ncg     rms          rms(c)
DAV:   1    -0.314499986697E+03   -0.31450E+03   -0.52191E+00  6480   0.905E+00    0.131E+01
DAV:   2    -0.314489562453E+03    0.10424E-01   -0.25781E-01  8370   0.326E+00    0.725E+00
DAV:   3    -0.314493334656E+03   -0.37722E-02   -0.10721E-01  7650   0.189E+00    0.857E-01
DAV:   4    -0.314485770394E+03    0.75643E-02   -0.30862E-02  7875   0.137E+00    0.351E-01
DAV:   5    -0.314485995880E+03   -0.22549E-03   -0.56472E-03  8280   0.301E-01    0.368E-01
DAV:   6    -0.314486020497E+03   -0.24617E-04   -0.39831E-04  8550   0.661E-02    0.311E-01
DAV:   7    -0.314486046946E+03   -0.26448E-04   -0.41767E-05  7335   0.323E-02    0.144E-01
DAV:   8    -0.314486056555E+03   -0.96096E-05   -0.56075E-05  7725   0.342E-02    0.470E-02
DAV:   9    -0.314486055635E+03    0.92063E-06   -0.52890E-06  3690   0.858E-03
   1 F= -.31448606E+03 E0= -.31448606E+03  d E =-.560606E-14
  in kB      23.20508    23.08770    24.29046    -0.00201     0.00538     0.01525
  external pressure =       23.53 kB  Pullay stress =        0.00 kB

S3 at 2.5 GPa, as DFT relaxed it:
P1; a 6.592, b 6.880, c 25.705, α 93.3, β 90.0, γ 90.0
Cs 0.738 0.189 0.494
Cs 0.741 0.802 0.004
Cs 0.742 0.834 0.189
Cs 0.738 0.155 0.309
Cs 0.241 0.296 0.997
Cs 0.239 0.693 0.501
Cs 0.238 0.731 0.686
Cs 0.241 0.258 0.812
Sr 0.238 0.637 0.328
Sr 0.241 0.352 0.170
Sr 0.741 0.753 0.830
Sr 0.739 0.219 0.667
Rh 0.739 0.669 0.398
Rh 0.741 0.321 0.100
Rh 0.241 0.777 0.902
Rh 0.239 0.212 0.596
Cl 0.738 0.692 0.488
Cl 0.989 0.428 0.399
Cl 0.739 0.644 0.306
Cl 0.491 0.561 0.098
Cl 0.489 0.428 0.399
Cl 0.741 0.297 0.010
Cl 0.487 0.083 0.102
Cl 0.991 0.561 0.098
Cl 0.485 0.906 0.396
Cl 0.238 0.249 0.276
Cl 0.992 0.907 0.396
Cl 0.995 0.083 0.102
Cl 0.740 0.345 0.192
Cl 0.241 0.741 0.222
Cl 0.241 0.799 0.992
Cl 0.492 0.537 0.902
Cl 0.241 0.755 0.810
Cl 0.988 0.972 0.596
Cl 0.990 0.537 0.902
Cl 0.238 0.195 0.506
Cl 0.490 0.972 0.596
Cl 0.986 0.451 0.598
Cl 0.988 0.016 0.900
Cl 0.741 0.387 0.772
Cl 0.494 0.016 0.900
Cl 0.492 0.451 0.598
Cl 0.739 0.878 0.726
Cl 0.239 0.229 0.688
Cs has 9 or 12 Cl at 3.18–3.58 Å; Sr has 8 Cl at 2.84–3.35 Å; Rh has 6 Cl at 2.32–2.37 Å.

VASP's OSZICAR for S3 at 2.5 GPa, and the stress from its OUTCAR, to which the script adds a correction for the finite basis (the Pulay stress):
       N       E                     dE             d eps       ncg     rms          rms(c)
DAV:   1    -0.629041935972E+03   -0.62904E+03   -0.94818E+00  5030   0.962E+00    0.141E+01
DAV:   2    -0.629012614834E+03    0.29321E-01   -0.85824E-01  7970   0.455E+00    0.894E+00
DAV:   3    -0.629070155929E+03   -0.57541E-01   -0.37753E-01  7570   0.393E+00    0.208E+00
DAV:   4    -0.629009318721E+03    0.60837E-01   -0.17014E-01  7580   0.254E+00    0.377E-01
DAV:   5    -0.629012056402E+03   -0.27377E-02   -0.25796E-02  6150   0.398E-01    0.373E-01
DAV:   6    -0.629012070521E+03   -0.14120E-04   -0.20555E-03  7680   0.153E-01    0.354E-01
DAV:   7    -0.629012085515E+03   -0.14994E-04   -0.13627E-04  6170   0.378E-02    0.164E-01
DAV:   8    -0.629012125373E+03   -0.39858E-04   -0.35222E-04  6600   0.582E-02    0.109E-01
DAV:   9    -0.629012117760E+03    0.76138E-05   -0.88438E-05  5600   0.270E-02
   1 F= -.62901212E+03 E0= -.62901212E+03  d E =-.643314E-22
  in kB      23.16429    23.13577    24.28279    -0.00180    -0.01521     0.01088
  external pressure =       23.53 kB  Pullay stress =        0.00 kB

S1 at 2.5 GPa, as DFT relaxed it:
P21; a 6.578, b 6.894, c 13.333, α 90.0, β 104.2, γ 90.0
Cs 2a 0.246 0.252 0.493
Cs 2a 0.936 0.752 0.875
Sr 2a 0.581 0.743 0.162
Rh 2a 0.152 0.752 0.304
Cl 2a 0.241 0.754 0.483
Cl 2a 0.404 0.512 0.304
Cl 2a 0.062 0.749 0.121
Cl 2a 0.901 0.512 0.304
Cl 2a 0.596 0.490 0.699
Cl 2a 0.897 0.990 0.300
Cl 2a 0.523 0.391 0.044
Cs has 9 or 12 Cl at 3.18–3.59 Å; Sr has 8 Cl at 2.85–3.34 Å; Rh has 6 Cl at 2.32–2.36 Å.

VASP's OSZICAR for S1 at 2.5 GPa, and the stress from its OUTCAR, to which the script adds a correction for the finite basis (the Pulay stress):
       N       E                     dE             d eps       ncg     rms          rms(c)
DAV:   1    -0.314568727239E+03   -0.31457E+03   -0.54466E+00  5925   0.939E+00    0.134E+01
DAV:   2    -0.314537773245E+03    0.30954E-01   -0.34488E-01  7425   0.431E+00    0.725E+00
DAV:   3    -0.314545615406E+03   -0.78422E-02   -0.15015E-01  7140   0.264E+00    0.123E+00
DAV:   4    -0.314529733375E+03    0.15882E-01   -0.47502E-02  7230   0.181E+00    0.355E-01
DAV:   5    -0.314530544685E+03   -0.81131E-03   -0.98073E-03  7200   0.325E-01    0.441E-01
DAV:   6    -0.314530568434E+03   -0.23749E-04   -0.52817E-04  7680   0.795E-02    0.403E-01
DAV:   7    -0.314530582802E+03   -0.14368E-04   -0.69343E-05  6990   0.482E-02    0.224E-01
DAV:   8    -0.314530589751E+03   -0.69496E-05   -0.10642E-04  7200   0.478E-02    0.101E-01
DAV:   9    -0.314530583792E+03    0.59589E-05   -0.94171E-06  3510   0.119E-02
   1 F= -.31453058E+03 E0= -.31453058E+03  d E =-.645457E-21
  in kB      23.05812    23.05267    24.31892     0.00000     0.00000    -0.01232
  external pressure =       23.48 kB  Pullay stress =        0.00 kB

Cs3Rh2Cl9 at 2.5 GPa, as DFT relaxed it:
P63/mmc; a 6.896, b 6.896, c 17.091, α 90.0, β 90.0, γ 120.0
Cs 2b 0.000 0.000 0.250
Cs 4f 0.667 0.333 0.419
Rh 4f 0.667 0.333 0.661
Cl 6h 0.489 0.979 0.250
Cl 12k 0.174 0.348 0.414
Cs has 12 Cl at 3.43–3.58 Å; Rh has 6 Cl at 2.30–2.40 Å.

VASP's OSZICAR for Cs3Rh2Cl9 at 2.5 GPa, and the stress from its OUTCAR, to which the script adds a correction for the finite basis (the Pulay stress):
       N       E                     dE             d eps       ncg     rms          rms(c)
DAV:   1    -0.397490733959E+03   -0.39749E+03   -0.68988E+00  3405   0.165E+01    0.659E+00
DAV:   2    -0.396964328259E+03    0.52641E+00   -0.23672E+00  4305   0.131E+01    0.426E+00
DAV:   3    -0.396900639866E+03    0.63688E-01   -0.31029E-01  3915   0.446E+00    0.259E+00
DAV:   4    -0.396914130035E+03   -0.13490E-01   -0.10951E-01  4410   0.105E+00    0.766E-01
DAV:   5    -0.396911408651E+03    0.27214E-02   -0.88470E-03  4215   0.623E-01    0.353E-01
DAV:   6    -0.396911318877E+03    0.89774E-04   -0.25188E-03  3540   0.146E-01    0.137E-01
DAV:   7    -0.396911352763E+03   -0.33886E-04   -0.36879E-04  3975   0.644E-02    0.882E-02
DAV:   8    -0.396911362604E+03   -0.98400E-05   -0.30180E-05  3075   0.250E-02    0.455E-02
DAV:   9    -0.396911368535E+03   -0.59312E-05   -0.20139E-05  2175   0.206E-02
   1 F= -.39691137E+03 E0= -.39691137E+03  d E =-.915767E-44
  in kB      22.60466    22.60466    24.11103    -0.00000    -0.00000     0.00000
  external pressure =       23.11 kB  Pullay stress =        0.00 kB

CsSr2Cl5 at 2.5 GPa, as DFT relaxed it:
P21/c; a 9.017, b 7.769, c 12.261, α 90.0, β 90.3, γ 90.0
Cs 4e 0.992 0.936 0.168
Sr 4e 0.502 0.962 0.176
Sr 4e 0.254 0.927 0.490
Cl 4e 0.959 0.821 0.431
Cl 4e 0.291 0.156 0.310
Cl 4e 0.281 0.685 0.220
Cl 4e 0.289 0.545 0.498
Cl 4e 0.457 0.332 0.093
Cs has 9 Cl at 3.26–3.62 Å; Sr has 7 or 8 Cl at 2.86–3.08 Å.

VASP's OSZICAR for CsSr2Cl5 at 2.5 GPa, and the stress from its OUTCAR, to which the script adds a correction for the finite basis (the Pulay stress):
       N       E                     dE             d eps       ncg     rms          rms(c)
DAV:   1    -0.464963141921E+03   -0.46496E+03   -0.71325E+00  2730   0.882E+00    0.211E+01
DAV:   2    -0.464967351726E+03   -0.42098E-02   -0.20186E-01  4245   0.171E+00    0.118E+01
DAV:   3    -0.464970648563E+03   -0.32968E-02   -0.32681E-02  3180   0.550E-01    0.725E-01
DAV:   4    -0.464970727427E+03   -0.78865E-04   -0.42043E-03  3630   0.202E-01    0.795E-01
DAV:   5    -0.464970799943E+03   -0.72515E-04   -0.41284E-04  4080   0.610E-02    0.217E-01
DAV:   6    -0.464970823596E+03   -0.23653E-04   -0.36368E-05  3030   0.182E-02    0.437E-02
DAV:   7    -0.464970836850E+03   -0.13254E-04   -0.12579E-05  2160   0.123E-02    0.188E-02
DAV:   8    -0.464970835816E+03    0.10337E-05   -0.23692E-06  2040   0.765E-03
   1 F= -.46497084E+03 E0= -.46497084E+03  d E =-.524423E-26
  in kB      24.81005    24.62164    24.32472     0.00000     0.00000     0.02672
  external pressure =       24.59 kB  Pullay stress =        0.00 kB
